# Excerpts of the magnetic runs: VCo5F20 (part 3 of 5)

These runs are our DFT code's, and start from VASP's structure. Unless another functional is named they are based on r²SCAN, with a Hubbard U where the polymorph has one.

The nominal charges in VCo5F20 are V +5, Co +3 and F -1.

The lowest order after its own relaxation in r²SCAN+U+D4, polymorph S3
state         atoms  volume (Å³ an atom)  space group  E (eV)        gap (eV)  moments (μB)
lowest order  52     13.324               P1           -89531.36872  2.99      F |m| 0.00 to 0.30 Co |m| 3.00 to 3.18



Our DFT code, the lowest of the runs with spin–orbit coupling, polymorph S3. Fully relativistic potentials give this energy a zero of its own.
  R²SCAN+U gives a shell that isn't half full too little orbital moment, in an f shell by several times, so its orbital and total
  moments here are unreliable
Magnetization: |M| = 0.0026 μB,  M = (+0.0001, +0.0026, -0.0001) μB
E sigma→0 (E₀):  -89511.766743 eV
--- Hubbard shell moments (per corrected site; Tr N in electrons; μ in μ_B) ---
  shell 0 (Co): Tr N=6.6059  μ_S=(+2.3531, -0.0000, +2.3532)  μ_L=(+0.0554, -0.0066, +0.0477)  μ=(+2.4085, -0.0067, +2.4009)
  shell 1 (Co): Tr N=6.6063  μ_S=(+2.3513, +0.0003, +2.3511)  μ_L=(+0.0528, +0.0037, +0.0467)  μ=(+2.4042, +0.0040, +2.3978)
  shell 2 (Co): Tr N=6.6793  μ_S=(-2.3060, -0.0002, -2.3063)  μ_L=(-0.0451, -0.0061, -0.0494)  μ=(-2.3512, -0.0063, -2.3556)
  shell 3 (Co): Tr N=6.6240  μ_S=(-2.3458, +0.0001, -2.3462)  μ_L=(-0.0505, +0.0006, -0.0533)  μ=(-2.3963, +0.0007, -2.3995)
  shell 4 (Co): Tr N=6.6064  μ_S=(-2.3513, +0.0003, -2.3511)  μ_L=(-0.0534, +0.0041, -0.0471)  μ=(-2.4047, +0.0045, -2.3982)
  (the other shells' lines are left out)

Our DFT code, high-frequency dielectric tensor by linear response in HSE06, polymorph S3, and the hybrid's share of exact exchange
  2.577    0.005    0.043
  0.005    2.591    0.003
  0.043    0.003    2.514
3 / trace = 3 / 7.681 = 0.391

On the structure relaxed in r2SCAN+EpsX+D4, polymorph S3 (52 atoms, P1, 13.07 Å³ an atom). The gaps are between the points of a coarse k-mesh, and so are upper limits
method and order                E (eV)        gap (eV)  net moment (μB)  moments (μB)
r2SCAN+EpsX+D4, lowest order    -89491.54037  7.506     0.0              F |m| 0.00 to 0.28 Co |m| 3.13 to 3.32
r2SCAN+EpsX+D4, parallel spins  -89490.96911  6.668     40.0             F |m| 0.00 to 0.28 Co |m| 3.14 to 3.34
HSE06+D4, lowest order          -89400.40036  3.503     0.0              F |m| 0.00 to 0.32 Co |m| 2.98 to 3.17

The lowest order's own cell after that relaxation, and its moments over 0.3 μB, polymorph S3
a =   5.2765   0.0010  -0.2653  (Å; length 5.283)
b =   0.0009   9.5942   0.0273  (Å; length 9.594)
c =  -0.7439  -2.4401  13.4559  (Å; length 13.696)
element  fractional position   moment (μB)
Co       0.2199 0.6316 0.3605  +3.32
Co       0.5708 0.3144 0.0883  +3.31
Co       0.4732 0.4364 0.5516  -3.13
Co       0.7144 0.3832 0.3491  -3.31
Co       0.0700 0.0637 0.0871  -3.31
Co       0.2150 0.1262 0.3484  +3.31
Co       0.5799 0.8172 0.0954  +3.31
Co       0.9715 0.1754 0.5496  +3.13
Co       0.7200 0.8833 0.3602  -3.32
Co       0.0800 0.5652 0.0953  -3.31

Starting structure, polymorph S4, as r²SCAN+rVV10 relaxed it
atoms  volume (Å³ an atom)
52     13.106

Our DFT code, linear response in r²SCAN+U, polymorph S4, in a first state, with U in = Co 4.0 eV, cell repeated 1×1×1
Crystal: 52 atoms, lattice volume = 681.493 Å³
Co (atom 42 and its equivalents): n₀ = 6.6169, χ₀ = -0.1681 eV⁻¹, χ = -0.0962 eV⁻¹, U = 4.441 eV
Co (atom 43 and its equivalents): n₀ = 6.6173, χ₀ = -0.1630 eV⁻¹, χ = -0.0942 eV⁻¹, U = 4.477 eV
Co (atom 44 and its equivalents): n₀ = 6.6937, χ₀ = -0.1911 eV⁻¹, χ = -0.0969 eV⁻¹, U = 5.082 eV
Co (atom 45 and its equivalents): n₀ = 6.6414, χ₀ = -0.1658 eV⁻¹, χ = -0.0951 eV⁻¹, U = 4.487 eV
Co (atom 46 and its equivalents): n₀ = 6.6211, χ₀ = -0.1654 eV⁻¹, χ = -0.0949 eV⁻¹, U = 4.491 eV
Co (atom 47 and its equivalents): n₀ = 6.6444, χ₀ = -0.1680 eV⁻¹, χ = -0.0958 eV⁻¹, U = 4.489 eV
Co (atom 48 and its equivalents): n₀ = 6.6172, χ₀ = -0.1620 eV⁻¹, χ = -0.0943 eV⁻¹, U = 4.438 eV
Co (atom 49 and its equivalents): n₀ = 6.6724, χ₀ = -0.1976 eV⁻¹, χ = -0.1024 eV⁻¹, U = 4.703 eV
(the other sites' lines are left out, though they count in each element's mean)

Our DFT code, linear response in r²SCAN+U, polymorph S4, in the lowest state of the search below, with U in = Co 4.55 eV, cell repeated 1×1×1
Crystal: 52 atoms, lattice volume = 681.493 Å³
Co (atom 42 and its equivalents): n₀ = 6.6009, χ₀ = -0.1613 eV⁻¹, χ = -0.0927 eV⁻¹, U = 4.590 eV
Co (atom 43 and its equivalents): n₀ = 6.6012, χ₀ = -0.1560 eV⁻¹, χ = -0.0907 eV⁻¹, U = 4.610 eV
Co (atom 44 and its equivalents): n₀ = 6.6778, χ₀ = -0.1804 eV⁻¹, χ = -0.0929 eV⁻¹, U = 5.220 eV
Co (atom 45 and its equivalents): n₀ = 6.6267, χ₀ = -0.1596 eV⁻¹, χ = -0.0916 eV⁻¹, U = 4.648 eV
Co (atom 46 and its equivalents): n₀ = 6.6048, χ₀ = -0.1583 eV⁻¹, χ = -0.0913 eV⁻¹, U = 4.640 eV
Co (atom 47 and its equivalents): n₀ = 6.6284, χ₀ = -0.1600 eV⁻¹, χ = -0.0919 eV⁻¹, U = 4.628 eV
Co (atom 48 and its equivalents): n₀ = 6.6010, χ₀ = -0.1552 eV⁻¹, χ = -0.0907 eV⁻¹, U = 4.582 eV
Co (atom 49 and its equivalents): n₀ = 6.6818, χ₀ = -0.1825 eV⁻¹, χ = -0.0931 eV⁻¹, U = 5.267 eV
(the other sites' lines are left out, though they count in each element's mean)



Occupation-matrix control in r²SCAN+U, polymorph S4, Co with 6 electrons: 9 of 9 starts converged (the shell has 5 high-spin fillings), and the lowest 9 are listed
start                         above lowest (eV an ion)  gap (eV)  moments (μB)
↑ z2 xz yz x2-y2 xy, ↓ yz     0.0000                    2.41      F |m| 0.00 to 0.31 Co |m| 3.01 to 3.21
↑ z2 xz yz x2-y2 xy, ↓ xz     0.0000                    2.41      F |m| 0.00 to 0.31 Co |m| 3.01 to 3.21
↑ z2 xz yz x2-y2 xy, ↓ x2-y2  0.0000                    2.41      F |m| 0.00 to 0.31 Co |m| 3.01 to 3.21
↑ z2 xz yz x2-y2 xy, ↓ xy     0.0481                    1.69      F |m| 0.00 to 0.31 Co |m| 3.02 to 3.21
↑ z2 xz yz x2-y2 xy, ↓ z2     0.2976                    1.17      F |m| 0.00 to 0.18 Co |m| 0.04 to 3.19
↑ yz x2-y2 xy, ↓ yz x2-y2 xy  0.6468                    2.42      Co |m| 0.00 to 0.03
↑ xz yz x2-y2 xy, ↓ yz xy     0.6735                    0.44      F |m| 0.00 to 0.16 Co |m| 1.86 to 1.95
↑ xz yz x2-y2 xy, ↓ xz xy     0.6771                    0.47      F |m| 0.00 to 0.16 Co |m| 1.86 to 1.95
↑ xz yz xy, ↓ xz yz xy        1.0570                    1.59      Co |m| 0.00 to 0.00

Our DFT code, U-ramping in r²SCAN+U, polymorph S4 (some columns)
ramp step   1: up U = 0.0000 eV  F+E_penalty+E_count = -89542.03165296 eV  (n_scf = 71, accepted)
ramp step   2: up U = 0.2500 eV  F+E_penalty+E_count = -89541.15747947 eV  (n_scf = 31, accepted)
ramp step   3: up U = 0.5000 eV  F+E_penalty+E_count = -89540.29777756 eV  (n_scf = 31, accepted)
ramp step   4: up U = 1.0000 eV  F+E_penalty+E_count = -89538.61427714 eV  (n_scf = 38, accepted)
ramp step   5: up U = 1.5000 eV  F+E_penalty+E_count = -89536.97140337 eV  (n_scf = 41, accepted)
ramp step   6: up U = 2.2500 eV  F+E_penalty+E_count = -89534.57310623 eV  (n_scf = 47, accepted)
ramp step   7: up U = 3.0000 eV  F+E_penalty+E_count = -89532.24704979 eV  (n_scf = 49, accepted)
ramp step   8: up U = 3.7500 eV  F+E_penalty+E_count = -89529.98921274 eV  (n_scf = 51, accepted)
ramp step   9: up U = 4.5000 eV  F+E_penalty+E_count = -89527.79752576 eV  (n_scf = 53, accepted)
ramp step  10: up U = 4.5500 eV  F+E_penalty+E_count = -89527.65373401 eV  (n_scf = 30, accepted)

The routes to the ground state at that U, polymorph S4. Each is named for its start, which the run is free to leave. The fillings tried have the nominal charge's count of electrons, or one within an electron of it. Where none of them beat the state that the search began with, an element's lowest filling is that state's
route                          E (eV)        gap (eV)  moments (μB)
lowest of all                  -89529.43375  3.025     F |m| 0.00 to 0.31 Co |m| 2.99 to 3.18
each element's lowest filling  -89528.70503  2.409     F |m| 0.00 to 0.31 Co |m| 3.01 to 3.21
Our code's search              -89529.43375  3.025     F |m| 0.00 to 0.31 Co |m| 2.99 to 3.18
U-ramping                      -89527.65373  1.466     F |m| 0.00 to 0.31 Co |m| 0.00 to 3.21

Unlike fillings after relaxation of the cell and atoms in r²SCAN+U+D4, polymorph S4. The spin orders are calculated on filling 2
state      atoms  volume (Å³ an atom)  space group  E (eV)        gap (eV)  moments (μB)
filling 1  52     13.463               P1           -89531.05813  2.395     F |m| 0.00 to 0.31 Co |m| 3.02 to 3.22
filling 2  52     13.463               P1           -89531.05814  2.394     F |m| 0.00 to 0.31 Co |m| 3.02 to 3.22
filling 3  52     12.381               P1           -89526.14061  2.218     Co |m| 0.00 to 0.04

The same in HSE06+D4, polymorph S4
state      E (eV)        gap (eV)  moments (μB)
filling 2  -89397.15004  2.362     F |m| 0.00 to 0.32 Co |m| 1.76 to 3.22
filling 3  -89393.54789  3.143     Co |m| 0.00 to 0.01

The primitive cell to which the supercells and wavevectors below refer, and its spins, polymorph S4
a =   5.2977  -0.0054  -0.0212  (Å; length 5.298)
b =  -0.0420   9.7733  -0.0414  (Å; length 9.773)
c =  -1.3987  -2.7799  13.5386  (Å; length 13.892)
element  fractional position   moment (μB)
Co       0.6802 0.6322 0.3625  +3.22
Co       0.0263 0.3114 0.0914  +3.20
Co       0.9311 0.4397 0.5505  +3.02
Co       0.1757 0.3856 0.3520  +3.17
Co       0.5233 0.0597 0.0888  +3.19
Co       0.6753 0.1257 0.3499  +3.17
Co       0.0326 0.8123 0.0925  +3.20
Co       0.4312 0.1844 0.5497  +3.02
Co       0.1776 0.8849 0.3583  +3.20
Co       0.5286 0.5644 0.0962  +3.20

Collinear spin orders in r²SCAN+U, polymorph S4: the lowest 14 of 32, each against parallel spins in its own supercell (rows of the matrix on the primitive cell)
supercell    spins                 above parallel (meV a primitive cell)  gap (eV)
100/010/001  uuddduuudd            -746.837                               3.04
100/010/001  uuudduuddd            -693.029                               2.99
100/010/001  uddduududu            -617.797                               3.00
100/010/001  ududuudddu            -562.383                               2.94
100/010/001  uuuudduddd            -513.250                               2.92
100/010/001  uuuddudduu            -458.458                               2.77
200/010/001  uddudduuddduudduduuu  -453.062                               2.68
100/010/001  uuduuddudd            -452.255                               2.83
100/010/001  uuddddduuu            -448.914                               2.82
100/010/001  uuddudddud            -448.306                               2.73
100/010/001  uduuududdd            -446.995                               2.83
200/010/001  uudddudddddduuuuduuu  -442.165                               2.79
100/010/001  uududduudu            -436.759                               2.86
100/010/001  udduduuddu            -425.782                               2.75

The order that is called the lowest from here on, polymorph S4
uuddduuudd in 100/010/001

Heisenberg fit, E = −Σ J s·s′ over pairs of unit spins within 8.25 Å, polymorph S4: 32 orders, rms energy 419.862 meV, rms miss of an order that is left out 15.525 meV
pair   distance (Å)  pairs a cell  J (meV)         error (meV)
Co–Co  3.12–3.13     2             -6.963          1.917
Co–Co  3.55–3.68     24            -14.772         0.273
Co–Co  3.83–3.83     2             -4.083          1.618
Co–Co  4.58–4.77     3             -0.665          1.517
Co–Co  4.80–4.98     15            -0.138          0.384
Co–Co  5.16–5.33     16            -0.147          0.322
Co–Co  5.38–5.52     4             not determined
Co–Co  5.60–5.76     6             -0.702          0.587
Co–Co  5.88–6.07     7             not determined
Co–Co  6.09–6.20     5             not determined
Co–Co  6.32–6.34     2             not determined
Co–Co  6.60–6.80     10            not determined
Co–Co  6.85–6.86     2             not determined
Co–Co  7.16–7.34     19            not determined
Co–Co  7.36–7.48     5             not determined
Co–Co  7.63–7.83     31            not determined
Co–Co  7.83–8.01     15            not determined
Co–Co  8.17–8.24     2             not determined




Classical Monte Carlo on the fitted couplings, without anisotropy, polymorph S4. Those that aren't determined keep the damped fit's own values. The order parameter m is the root of the spins' share in their strongest wavevector, and the other columns are the largest cell's. χ is from the net moment's mean square with nothing subtracted, so in a cell with a net moment it grows with the cell
T (K)  m, 480 spins  m, 1280 spins  m, 2880 spins  C (k_B a spin)  χ (μB/T a spin)  net moment / saturation  wavevector
30.2   0.799         0.686          0.677          0.96            0.003            0.003                    0 0 0
40.1   0.797         0.616          0.671          1.21            0.00318          0.004                    0 0 0.25
50     0.769         0.670          0.666          0.99            0.00298          0.004                    0 0 0.25
65.9   0.718         0.662          0.607          1.08            0.00304          0.005                    0 0 0.25
81.4   0.711         0.657          0.563          1.18            0.00294          0.006                    0 0 0
108    0.658         0.546          0.619          1.23            0.00347          0.007                    0 0 0.25
143    0.540         0.468          0.447          1.37            0.00353          0.008                    0 0 0.25
177    0.402         0.332          0.270          1.49            0.00374          0.009                    0 0 0.25
235    0.265         0.179          0.129          0.65            0.00354          0.011                    0 0 0.25
300    0.250         0.162          0.112          0.32            0.00353          0.012                    0 0.167 0
386    0.243         0.156          0.107          0.17            0.00297          0.012                    0 0.333 0.25

Peaks in that Monte Carlo, polymorph S4
spins  peak of m's variance (K)  maximum of smoothed C (K)  its height (k_B a spin)
480    55.22                     154                        1.58
1280   91.6                      177                        1.71
2880   95.46                     165                        1.58
peak of m's variance for 8 sets of couplings drawn from the fit's errors, each cooled through half as many temperatures, 480 spins (K): 31.04, 33.81, 23.9, 38.91, 32.77, 33.5, 38.29, 30.38
their standard deviation (K): 4.74
m at the lowest temperature (2 K), from the smallest cell to the largest: 0.889, 0.785, 0.890
the largest cell's strongest wavevector at the 43 temperatures below the peak: 0 0 0.5 at 22; 0 0 0.25 at 12; 0 0 0 at 9
its highest m there: 0.890
changes of that wavevector where m > 0.7: 19.78–20.0 K, [0.0, 0.0, 0.5] to [0.0, 0.0, 0.25]; 21.23–22.79 K, [0.0, 0.0, 0.25] to [0.0, 0.0, 0.5]; 22.79–26.25 K, [0.0, 0.0, 0.5] to [0.0, 0.0, 0.25]; 26.25–28.18 K, [0.0, 0.0, 0.25] to [0.0, 0.0, 0.0]; 34.84–43.08 K, [0.0, 0.0, 0.0] to [0.0, 0.0, 0.25]

The lowest order after its own relaxation in r²SCAN+U+D4, polymorph S4
state         atoms  volume (Å³ an atom)  space group  E (eV)        gap (eV)  moments (μB)
lowest order  52     13.516               P1           -89531.83794  3.08      F |m| 0.00 to 0.31 Co |m| 3.00 to 3.18



Our DFT code, the lowest of the runs with spin–orbit coupling, polymorph S4. Fully relativistic potentials give this energy a zero of its own.
  R²SCAN+U gives a shell that isn't half full too little orbital moment, in an f shell by several times, so its orbital and total
  moments here are unreliable
Magnetization: |M| = 0.0017 μB,  M = (-0.0007, -0.0002, -0.0015) μB
E sigma→0 (E₀):  -89512.260272 eV
--- Hubbard shell moments (per corrected site; Tr N in electrons; μ in μ_B) ---
  shell 0 (Co): Tr N=6.6126  μ_S=(+3.3193, -0.0004, +0.0001)  μ_L=(+0.0691, -0.0063, +0.0113)  μ=(+3.3884, -0.0066, +0.0114)
  shell 1 (Co): Tr N=6.6116  μ_S=(+3.3194, +0.0003, -0.0000)  μ_L=(+0.0678, +0.0054, -0.0002)  μ=(+3.3872, +0.0057, -0.0003)
  shell 2 (Co): Tr N=6.6831  μ_S=(-3.2581, +0.0000, -0.0002)  μ_L=(-0.0620, -0.0021, -0.0038)  μ=(-3.3201, -0.0021, -0.0039)
  shell 3 (Co): Tr N=6.6313  μ_S=(-3.3088, -0.0000, -0.0002)  μ_L=(-0.0637, -0.0002, -0.0032)  μ=(-3.3725, -0.0002, -0.0034)
  shell 4 (Co): Tr N=6.6148  μ_S=(-3.3157, +0.0001, -0.0002)  μ_L=(-0.0686, +0.0028, -0.0052)  μ=(-3.3844, +0.0029, -0.0053)
  (the other shells' lines are left out)

Our DFT code, high-frequency dielectric tensor by linear response in HSE06, polymorph S4, and the hybrid's share of exact exchange
  2.536    0.011    0.035
  0.011    2.567    0.013
  0.035    0.013    2.501
3 / trace = 3 / 7.604 = 0.395


The lowest order's own cell after that relaxation, and its moments over 0.3 μB, polymorph S4
a =   5.2552  -0.0109  -0.0289  (Å; length 5.255)
b =  -0.0516   9.7381  -0.0223  (Å; length 9.738)
c =  -1.4045  -2.7424  13.4791  (Å; length 13.827)
element  fractional position   moment (μB)
Co       0.6758 0.6312 0.3616  +3.33
Co       0.0314 0.3106 0.0895  +3.32
Co       0.9260 0.4415 0.5513  -3.13
Co       0.1681 0.3834 0.3509  -3.30
Co       0.5277 0.0605 0.0887  -3.31
Co       0.6691 0.1277 0.3496  +3.30
Co       0.0347 0.8134 0.0936  +3.31
Co       0.4247 0.1818 0.5504  +3.12
Co       0.1750 0.8853 0.3589  -3.32
Co       0.5322 0.5645 0.0957  -3.32

Starting structure, polymorph S46, as r²SCAN+rVV10 relaxed it
atoms  volume (Å³ an atom)
52     12.826

Our DFT code, linear response in r²SCAN+U, polymorph S46, in a first state, with U in = Co 4.0 eV, cell repeated 1×1×1
Crystal: 52 atoms, lattice volume = 666.933 Å³
Co (atom 42 and its equivalents): n₀ = 6.6128, χ₀ = -0.1613 eV⁻¹, χ = -0.0926 eV⁻¹, U = 4.602 eV
Co (atom 43 and its equivalents): n₀ = 6.6140, χ₀ = -0.1618 eV⁻¹, χ = -0.0924 eV⁻¹, U = 4.638 eV
Co (atom 44 and its equivalents): n₀ = 6.6141, χ₀ = -0.1609 eV⁻¹, χ = -0.0927 eV⁻¹, U = 4.577 eV
Co (atom 45 and its equivalents): n₀ = 6.6165, χ₀ = -0.1633 eV⁻¹, χ = -0.0927 eV⁻¹, U = 4.659 eV
Co (atom 46 and its equivalents): n₀ = 6.7395, χ₀ = -0.1937 eV⁻¹, χ = -0.0996 eV⁻¹, U = 4.877 eV
Co (atom 47 and its equivalents): n₀ = 6.6129, χ₀ = -0.1636 eV⁻¹, χ = -0.0932 eV⁻¹, U = 4.620 eV
Co (atom 48 and its equivalents): n₀ = 6.6121, χ₀ = -0.1604 eV⁻¹, χ = -0.0924 eV⁻¹, U = 4.585 eV
Co (atom 49 and its equivalents): n₀ = 6.6138, χ₀ = -0.1611 eV⁻¹, χ = -0.0925 eV⁻¹, U = 4.605 eV
(the other sites' lines are left out, though they count in each element's mean)

Our DFT code, linear response in r²SCAN+U, polymorph S46, in the lowest state of the search below, with U in = Co 4.66 eV, cell repeated 1×1×1
Crystal: 52 atoms, lattice volume = 666.933 Å³
Co (atom 42 and its equivalents): n₀ = 6.5933, χ₀ = -0.1532 eV⁻¹, χ = -0.0903 eV⁻¹, U = 4.549 eV
Co (atom 43 and its equivalents): n₀ = 6.5946, χ₀ = -0.1538 eV⁻¹, χ = -0.0902 eV⁻¹, U = 4.585 eV
Co (atom 44 and its equivalents): n₀ = 6.5945, χ₀ = -0.1529 eV⁻¹, χ = -0.0904 eV⁻¹, U = 4.523 eV
Co (atom 45 and its equivalents): n₀ = 6.5970, χ₀ = -0.1551 eV⁻¹, χ = -0.0905 eV⁻¹, U = 4.606 eV
Co (atom 46 and its equivalents): n₀ = 6.7204, χ₀ = -0.1870 eV⁻¹, χ = -0.0980 eV⁻¹, U = 4.856 eV
Co (atom 47 and its equivalents): n₀ = 6.5930, χ₀ = -0.1552 eV⁻¹, χ = -0.0909 eV⁻¹, U = 4.562 eV
Co (atom 48 and its equivalents): n₀ = 6.5927, χ₀ = -0.1525 eV⁻¹, χ = -0.0902 eV⁻¹, U = 4.533 eV
Co (atom 49 and its equivalents): n₀ = 6.5944, χ₀ = -0.1531 eV⁻¹, χ = -0.0902 eV⁻¹, U = 4.550 eV
(the other sites' lines are left out, though they count in each element's mean)

U by element, polymorph S46. The U used comes from the state before the last search, as the mean over that element's sites, and the last column is how far it moves when recalculated in that search's lowest state
element  U used (eV)  from             change (eV)
Co       4.66         linear response  -0.04

Occupation-matrix control in r²SCAN+U, polymorph S46, Co with 6 electrons: 9 of 9 starts converged (the shell has 5 high-spin fillings), and the lowest 9 are listed
start                         above lowest (eV an ion)  gap (eV)  moments (μB)
↑ z2 xz yz x2-y2 xy, ↓ xy     0.0000                    2.22      F |m| 0.00 to 0.23 Co |m| 2.96 to 3.22
↑ z2 xz yz x2-y2 xy, ↓ yz     0.0000                    2.22      F |m| 0.00 to 0.23 Co |m| 2.96 to 3.22
↑ z2 xz yz x2-y2 xy, ↓ xz     0.0000                    2.22      F |m| 0.00 to 0.23 Co |m| 2.96 to 3.22
↑ z2 xz yz x2-y2 xy, ↓ z2     0.0000                    2.22      F |m| 0.00 to 0.23 Co |m| 2.96 to 3.22
↑ yz x2-y2 xy, ↓ yz x2-y2 xy  0.5877                    2.46      F |m| 0.00 to 0.23 Co |m| 0.01 to 2.94
↑ xz yz x2-y2 xy, ↓ xz xy     0.6765                    0.61      Co |m| 1.77 to 1.96
↑ xz yz x2-y2 xy, ↓ yz xy     0.6766                    0.56      Co |m| 1.76 to 1.95
↑ z2 xz yz x2-y2 xy, ↓ x2-y2  1.0068                    1.44      F |m| 0.00 to 0.24 Co |m| 2.96 to 3.21
↑ xz yz xy, ↓ xz yz xy        1.3042                    1.17      Co |m| 0.00 to 0.00

The routes to the ground state at that U, polymorph S46. Each is named for its start, which the run is free to leave. The fillings tried have the nominal charge's count of electrons, or one within an electron of it. Where none of them beat the state that the search began with, an element's lowest filling is that state's
route                          E (eV)         gap (eV)  moments (μB)
lowest of all                  -89528.3498    2.6       F |m| 0.00 to 0.23 Co |m| 2.95 to 3.18
each element's lowest filling  -89527.55149   2.219     F |m| 0.00 to 0.23 Co |m| 2.96 to 3.22
Our code's search              -89528.3498    2.6       F |m| 0.00 to 0.23 Co |m| 2.95 to 3.18
U-ramping                      not converged            none

Unlike fillings after relaxation of the cell and atoms in r²SCAN+U+D4, polymorph S46. The spin orders are calculated on filling 1
state      atoms  volume (Å³ an atom)  space group  E (eV)        gap (eV)  moments (μB)
filling 1  52     13.128               P1           -89529.94607  2.201     F |m| 0.00 to 0.23 Co |m| 2.97 to 3.22
filling 2  52     12.085               P1           -89525.32815  2.032     F |m| 0.00 to 0.23 Co |m| 0.01 to 2.96

The same in HSE06+D4, polymorph S46
state      E (eV)        gap (eV)  moments (μB)
filling 1  -89399.15549  2.878     F |m| 0.00 to 0.25 Co |m| 2.97 to 3.22
filling 2  -89393.41772  3.149     F |m| 0.00 to 0.24 Co |m| 0.00 to 2.96

The primitive cell to which the supercells and wavevectors below refer, and its spins, polymorph S46
a =   7.2813  -0.0068  -0.0036  (Å; length 7.281)
b =  -0.0136   7.2625  -0.1655  (Å; length 7.264)
c =   3.6352  -0.4176  12.9169  (Å; length 13.425)
element  fractional position   moment (μB)
Co       0.7093 0.1777 0.0203  +3.21
Co       0.5656 0.2010 0.3023  +3.21
Co       0.2132 0.1736 0.0135  +3.22
Co       0.0670 0.1984 0.2982  +3.20
Co       0.3169 0.3936 0.7740  +2.98
Co       0.2079 0.6744 0.0153  +3.21
Co       0.0686 0.6981 0.3003  +3.22
Co       0.7073 0.6752 0.0176  +3.21
Co       0.5698 0.6997 0.2990  +3.20
Co       0.7971 0.9042 0.7836  +2.97

Collinear spin orders in r²SCAN+U, polymorph S46: the lowest 14 of 32, each against parallel spins in its own supercell (rows of the matrix on the primitive cell)
supercell    spins       above parallel (meV a primitive cell)  gap (eV)
100/010/001  uddududdud  -823.713                               2.59
100/010/001  uddududduu  -814.332                               2.57
100/010/001  udduuuddud  -802.918                               2.59
100/010/001  uuddduuddu  -671.667                               2.56
100/010/001  uudduuuddd  -660.914                               2.58
100/010/001  udduuduudd  -602.759                               2.51
100/010/001  uuuddduddd  -587.923                               2.58
100/010/001  uuddduuudd  -570.508                               2.50
100/010/001  uduuddduud  -551.119                               2.52
100/010/001  uddduuuduu  -550.444                               2.47
100/010/001  uudduddudd  -487.703                               2.45
100/010/001  uuuduuddud  -485.518                               2.47
100/010/001  uddudduudu  -478.437                               2.44
100/010/001  udududduud  -475.642                               2.48

The order that is called the lowest from here on, polymorph S46
uddududdud in 100/010/001

Heisenberg fit, E = −Σ J s·s′ over pairs of unit spins within 7.0 Å, polymorph S46: 32 orders, rms energy 487.816 meV, rms miss of an order that is left out 18.348 meV
pair   distance (Å)  pairs a cell  J (meV)         error (meV)
Co–Co  3.54–3.56     3             -14.275         1.602
Co–Co  3.62–3.65     19            -18.065         0.312
Co–Co  3.67–3.68     2             -20.846         1.828
Co–Co  4.87–4.92     2             0.377           1.893
Co–Co  5.02–5.06     2             -2.583          2.044
Co–Co  5.09–5.13     12            -0.950          0.914
Co–Co  5.14–5.19     21            -0.099          0.514
Co–Co  5.19–5.23     6             0.561           0.974
Co–Co  5.28–5.28     1             not determined
Co–Co  6.18–6.23     3             not determined
Co–Co  6.25–6.28     5             not determined
Co–Co  6.30–6.35     14            -0.050          0.381
Co–Co  6.64–6.64     1             not determined
Co–Co  6.74–6.74     1             not determined
Co–Co  6.91–6.93     2             not determined
Co–Co  7.00–7.00     1             not determined

Our DFT code, HSE06, polymorph S46, the lowest order, run in supercell 100/010/001
Crystal: 52 atoms, lattice volume = 682.637 Å³
Magnetization: -8.0000 μB (234.0000 up, 242.0000 down)
Absolute magnetization: 37.7802 μB (∫|ρ↑−ρ↓|, with the PAW one-centre terms)
E sigma→0 (E₀):  -89395.513794 eV

Our DFT code, HSE06, polymorph S46, a rival (uddududduu in 100/010/001), run in supercell 100/010/001
Crystal: 52 atoms, lattice volume = 682.637 Å³
Magnetization: 0.0000 μB (238.0000 up, 238.0000 down)
Absolute magnetization: 37.7830 μB (∫|ρ↑−ρ↓|, with the PAW one-centre terms)
E sigma→0 (E₀):  -89395.504527 eV

That rival above the lowest order, polymorph S46. It is the closest among the orders that fit one supercell with the lowest, kept their moments before the hybrid and differ from it in the fitted pairs' alignments. The hybrid's difference is rounded to a hundredth of a meV
functional  meV a primitive cell
r²SCAN+U    9.381
HSE06       9.270

Classical Monte Carlo on the fitted couplings, without anisotropy, polymorph S46. Those that aren't determined keep the damped fit's own values. The order parameter m is the root of the spins' share in their strongest wavevector, and the other columns are the largest cell's. χ is from the net moment's mean square with nothing subtracted, so in a cell with a net moment it grows with the cell
T (K)  m, 320 spins  m, 1440 spins  m, 2560 spins  C (k_B a spin)  χ (μB/T a spin)  net moment / saturation  wavevector
13.6   0.771         0.631          0.637          0.85            0.0352           0.009                    0 0 0.5
18     0.772         0.591          0.723          0.94            0.0111           0.006                    0 0 0.5
22.3   0.771         0.603          0.612          0.90            0.0498           0.014                    0 0 0.25
29.6   0.768         0.647          0.704          1.11            0.0209           0.010                    0 0 0.5
39.3   0.688         0.605          0.540          0.95            0.027            0.013                    0 0 0
50     0.708         0.654          0.594          0.90            0.0137           0.010                    0 0 0.25
64.4   0.706         0.705          0.564          0.76            0.0108           0.010                    0 0 0.25
79.7   0.688         0.619          0.516          0.78            0.00832          0.010                    0 0 0.25
106    0.639         0.516          0.517          1.00            0.00567          0.009                    0 0 0.25
140    0.587         0.492          0.515          1.06            0.0047           0.010                    0 0 0.25
174    0.524         0.427          0.441          1.20            0.0038           0.010                    0 0 0.25
230    0.363         0.232          0.194          1.05            0.00327          0.011                    0 0 0.25
300    0.303         0.162          0.128          0.52            0.00298          0.012                    0 0 0.25
378    0.293         0.151          0.116          0.30            0.00278          0.013                    0 0 0.25

Peaks in that Monte Carlo, polymorph S46
spins  peak of m's variance (K)  maximum of smoothed C (K)  its height (k_B a spin)
320    32.61                     200                        1.40
1440   46.54                     200                        1.38
2560   42.39                     200                        1.64
peak of m's variance for 8 sets of couplings drawn from the fit's errors, each cooled through half as many temperatures, 320 spins (K): 54.07, 96.76, 25.0, 74.75, 64.48, 19.13, 31.06, 10.68
their standard deviation (K): 30.32
m at the lowest temperature (2 K), from the smallest cell to the largest: 0.794, 0.864, 0.758
the largest cell's strongest wavevector at the 27 temperatures below the peak: 0 0 0.25 at 15; 0 0 0.5 at 10; 0 0 0 at 2
its highest m there: 0.799
m stays large well above the peak of its variance, so that peak may lie below the temperature at which the order is lost
changes of that wavevector where m > 0.7: 10.99–14.58 K, [0.0, 0.0, 0.25] to [0.0, 0.0, 0.5]; 18.03–20.77 K, [0.0, 0.0, 0.5] to [0.0, 0.0, 0.25]; 20.77–29.58 K, [0.0, 0.0, 0.25] to [0.0, 0.0, 0.5]; 29.58–34.08 K, [0.0, 0.0, 0.5] to [0.0, 0.0, 0.25]

The lowest order after its own relaxation in r²SCAN+U+D4, polymorph S46
state         atoms  volume (Å³ an atom)  space group  E (eV)        gap (eV)  moments (μB)
lowest order  52     13.22                P1           -89530.81193  2.576     F |m| 0.00 to 0.23 Co |m| 2.96 to 3.18



Our DFT code, the lowest of the runs with spin–orbit coupling, polymorph S46. Fully relativistic potentials give this energy a zero of its own.
  R²SCAN+U gives a shell that isn't half full too little orbital moment, in an f shell by several times, so its orbital and total
  moments here are unreliable
Magnetization: |M| = 7.9934 μB,  M = (-5.6544, -5.6500, +0.0011) μB
E sigma→0 (E₀):  -89511.224734 eV
--- Hubbard shell moments (per corrected site; Tr N in electrons; μ in μ_B) ---
  shell 0 (Co): Tr N=6.6089  μ_S=(+2.3472, +2.3477, -0.0001)  μ_L=(+0.0469, +0.0473, -0.0043)  μ=(+2.3941, +2.3951, -0.0044)
  shell 1 (Co): Tr N=6.6078  μ_S=(-2.3491, -2.3489, +0.0001)  μ_L=(-0.0485, -0.0452, -0.0002)  μ=(-2.3976, -2.3941, -0.0001)
  shell 2 (Co): Tr N=6.6055  μ_S=(-2.3526, -2.3522, -0.0000)  μ_L=(-0.0497, -0.0463, -0.0020)  μ=(-2.4023, -2.3985, -0.0020)
  shell 3 (Co): Tr N=6.6079  μ_S=(+2.3486, +2.3484, +0.0003)  μ_L=(+0.0467, +0.0459, +0.0049)  μ=(+2.3953, +2.3944, +0.0052)
  shell 4 (Co): Tr N=6.7176  μ_S=(-2.2730, -2.2725, +0.0001)  μ_L=(-0.0631, -0.0407, +0.0033)  μ=(-2.3361, -2.3131, +0.0034)
  (the other shells' lines are left out)

Our DFT code, high-frequency dielectric tensor by linear response in HSE06, polymorph S46, and the hybrid's share of exact exchange
  2.693    0.004   -0.001
  0.004    2.603    0.022
 -0.001    0.022    2.568
3 / trace = 3 / 7.864 = 0.381

On the structure relaxed in r2SCAN+EpsX+D4, polymorph S46 (52 atoms, P1, 13.018 Å³ an atom). The gaps are between the points of a coarse k-mesh, and so are upper limits
method and order                E (eV)        gap (eV)  net moment (μB)  moments (μB)
r2SCAN+EpsX+D4, lowest order    -89491.95188  6.716     -8.0             F |m| 0.00 to 0.21 Co |m| 3.09 to 3.32
r2SCAN+EpsX+D4, parallel spins  -89491.27806  6.689     40.0             F |m| 0.00 to 0.21 Co |m| 3.10 to 3.34
HSE06+D4, lowest order          -89399.99636  3.549     -8.0             F |m| 0.00 to 0.24 Co |m| 2.94 to 3.17

The lowest order's own cell after that relaxation, and its moments over 0.3 μB, polymorph S46
a =   7.2911  -0.0046   0.0013  (Å; length 7.291)
b =  -0.0116   7.2238  -0.1590  (Å; length 7.226)
c =   3.6486  -0.4040  12.8623  (Å; length 13.376)
element  fractional position   moment (μB)
Co       0.7062 0.1774 0.0199  +3.31
Co       0.5630 0.2011 0.3028  -3.31
Co       0.2085 0.1739 0.0153  -3.32
Co       0.0644 0.1987 0.2989  +3.31
Co       0.3210 0.3983 0.7761  -3.10
Co       0.2045 0.6750 0.0169  +3.31
Co       0.0647 0.6986 0.3012  -3.32
Co       0.7048 0.6756 0.0176  -3.31
Co       0.5655 0.7003 0.3000  +3.31
Co       0.8041 0.9044 0.7814  -3.10

Starting structure, polymorph S5, as r²SCAN+rVV10 relaxed it
atoms  volume (Å³ an atom)
52     13.074

Our DFT code, linear response in r²SCAN+U, polymorph S5, in a first state, with U in = Co 4.0 eV, cell repeated 1×1×1
Crystal: 52 atoms, lattice volume = 679.838 Å³
Co (atom 42 and its equivalents): n₀ = 6.6425, χ₀ = -0.1677 eV⁻¹, χ = -0.0940 eV⁻¹, U = 4.674 eV
Co (atom 43 and its equivalents): n₀ = 6.6136, χ₀ = -0.1614 eV⁻¹, χ = -0.0923 eV⁻¹, U = 4.631 eV
Co (atom 44 and its equivalents): n₀ = 6.6941, χ₀ = -0.1855 eV⁻¹, χ = -0.0941 eV⁻¹, U = 5.238 eV
Co (atom 45 and its equivalents): n₀ = 6.6173, χ₀ = -0.1659 eV⁻¹, χ = -0.0939 eV⁻¹, U = 4.624 eV
Co (atom 46 and its equivalents): n₀ = 6.6134, χ₀ = -0.1611 eV⁻¹, χ = -0.0923 eV⁻¹, U = 4.628 eV
Co (atom 47 and its equivalents): n₀ = 6.6175, χ₀ = -0.1661 eV⁻¹, χ = -0.0939 eV⁻¹, U = 4.624 eV
Co (atom 48 and its equivalents): n₀ = 6.6181, χ₀ = -0.1650 eV⁻¹, χ = -0.0932 eV⁻¹, U = 4.670 eV
Co (atom 49 and its equivalents): n₀ = 6.6951, χ₀ = -0.1866 eV⁻¹, χ = -0.0943 eV⁻¹, U = 5.242 eV
(the other sites' lines are left out, though they count in each element's mean)

Our DFT code, linear response in r²SCAN+U, polymorph S5, in the lowest state of the search below, with U in = Co 4.77 eV, cell repeated 1×1×1
Crystal: 52 atoms, lattice volume = 679.838 Å³
Co (atom 42 and its equivalents): n₀ = 6.6206, χ₀ = -0.1586 eV⁻¹, χ = -0.0915 eV⁻¹, U = 4.620 eV
Co (atom 43 and its equivalents): n₀ = 6.5913, χ₀ = -0.1523 eV⁻¹, χ = -0.0898 eV⁻¹, U = 4.572 eV
Co (atom 44 and its equivalents): n₀ = 6.6723, χ₀ = -0.1770 eV⁻¹, χ = -0.0920 eV⁻¹, U = 5.218 eV
Co (atom 45 and its equivalents): n₀ = 6.5939, χ₀ = -0.1562 eV⁻¹, χ = -0.0912 eV⁻¹, U = 4.557 eV
Co (atom 46 and its equivalents): n₀ = 6.5911, χ₀ = -0.1520 eV⁻¹, χ = -0.0897 eV⁻¹, U = 4.569 eV
Co (atom 47 and its equivalents): n₀ = 6.5942, χ₀ = -0.1565 eV⁻¹, χ = -0.0913 eV⁻¹, U = 4.557 eV
Co (atom 48 and its equivalents): n₀ = 6.5955, χ₀ = -0.1556 eV⁻¹, χ = -0.0906 eV⁻¹, U = 4.612 eV
Co (atom 49 and its equivalents): n₀ = 6.6731, χ₀ = -0.1811 eV⁻¹, χ = -0.0925 eV⁻¹, U = 5.288 eV
(the other sites' lines are left out, though they count in each element's mean)

U by element, polymorph S5. The U used comes from the state before the last search, as the mean over that element's sites, and the last column is how far it moves when recalculated in that search's lowest state
element  U used (eV)  from             change (eV)
Co       4.77         linear response  -0.05

Occupation-matrix control in r²SCAN+U, polymorph S5, Co with 6 electrons: 8 of 9 starts converged (the shell has 5 high-spin fillings), and the lowest 8 are listed
start                         above lowest (eV an ion)  gap (eV)  moments (μB)
↑ z2 xz yz x2-y2 xy, ↓ yz     0.0000                    1.84      F |m| 0.00 to 0.31 Co |m| 3.02 to 3.22
↑ z2 xz yz x2-y2 xy, ↓ xy     0.0000                    1.83      F |m| 0.00 to 0.31 Co |m| 3.02 to 3.22
↑ z2 xz yz x2-y2 xy, ↓ xz     0.0000                    1.84      F |m| 0.00 to 0.31 Co |m| 3.02 to 3.22
↑ z2 xz yz x2-y2 xy, ↓ x2-y2  0.0000                    1.83      F |m| 0.00 to 0.31 Co |m| 3.02 to 3.22
↑ z2 xz yz x2-y2 xy, ↓ z2     0.1843                    0.79      F |m| 0.00 to 0.31 Co |m| 1.93 to 3.22
↑ xz yz x2-y2 xy, ↓ xz yz     0.6858                    0.20      F |m| 0.00 to 0.17 Co |m| 1.86 to 1.98
↑ xz yz x2-y2 xy, ↓ yz xy     0.6966                    0.13      F |m| 0.00 to 0.16 Co |m| 1.85 to 1.97
↑ xz yz xy, ↓ xz yz xy        1.0612                    1.58      Co |m| 0.00 to 0.00
